# Charges and bonding: TaVAu2O6, polymorph S6

Calculated with VASP (r²SCAN+rVV10, r²SCAN and HSE06).

The nominal charges in TaVAu2O6 are Ta +5, V +5, Au +1 and O -2.

Charges and bonding of TaVAu2O6 in polymorph S6
Structure: S6 (Cm), 40 atoms
Method: Bader basins of the density in r²SCAN with rVV10, by critic2

Bader charges (e) and basin volumes (Å³), as each element's mean (± is the change with lighter settings and to HSE06, and at least 0.01)
Ta: +2.94 ± 0.05, nominal charge +5, volume 9.6
V: +2.21 ± 0.07, nominal charge +5, volume 7.6
Au: +0.49 ± 0.01, nominal charge +1, volume 18.6, sites from +0.44 to +0.56
O: -1.02 ± 0.02, nominal charge -2, volume 13.3, sites from -1.17 to -0.85
Nominal charges are assumed with the formula, for every polymorph alike, and need not be this structure's oxidation states

Hirshfeld charges (e), as each element's mean
Ta +0.68, V +0.50, Au +0.24, O -0.28

Least density on the line between neighbours (e/Å³), as a mean, with their mean distance and the ELF there
V–O: 1.30 at 1.73 Å, ELF 0.32
Ta–O: 0.87 at 2.01 Å, ELF 0.24
Au–O: 0.76 at 2.05 Å, ELF 0.22
Au–Au: 0.23 at 2.99 Å, ELF 0.15

Range of the smooth density's electrostatic energy at the nuclei, among each element's sites (eV; not core levels: no exchange, correlation or one-centre terms)
Ta 0.09, V 0.08, Au 0.07, O 0.72

Wall time and hardware
Rough PBE steps, only to start the orbitals (for the charges), in VASP at 600 eV, 40 atoms of S6 (Cm), 5 k-points, 236 bands: 529 s on 16 CPU cores (AMD EPYC)
r²SCAN+rVV10, self-consistent (for the charges), in VASP at 600 eV, 40 atoms of S6 (Cm), 5 k-points, 236 bands: 617 s on 16 CPU cores (AMD EPYC)
r²SCAN+rVV10, ELF of converged orbitals (for the charges), in VASP at 600 eV, 40 atoms of S6 (Cm), 5 k-points, 236 bands: 11 s on 16 CPU cores (AMD EPYC)
Rough PBE steps, only to start the orbitals (for the charges' error bars), in VASP at 500 eV, 40 atoms of S6 (Cm), 4 k-points, 236 bands: 105 s on 16 CPU cores (Intel(R) Xeon(R) Processor)
r²SCAN, self-consistent (for the charges' error bars), in VASP at 500 eV, 40 atoms of S6 (Cm), 4 k-points, 236 bands: 152 s on 16 CPU cores (Intel(R) Xeon(R) Processor)
HSE06, self-consistent from converged r²SCAN orbitals (for the charges' error bars), in VASP at 500 eV, 40 atoms of S6 (Cm), 4 k-points, 232 bands: 3284 s on 16 CPU cores (Intel(R) Xeon(R) Processor)
Bader basins in critic2, 40 atoms of S6 (Cm), grid 80×90×256: 8.7 s with 16 CPU threads (AMD EPYC)
Hirshfeld charges in critic2, 40 atoms of S6 (Cm), grid 80×90×256: 14.7 s with 16 CPU threads (AMD EPYC)
